# A search for the easiest hydrolysis for F1-1: Cs5K5Rb6Tl5Au6Cl18F9

Its self-consistent runs, the preliminary ones and those for corrections included. Energies and band edges depend on the cutoff and k-points, and different programs and functionals share no zero
| Program | Functional | Cutoff (eV) | Cell | Å³/atom | k-points | Energy (eV) | Pressure (GPa) | Largest force (eV/Å) |
| --- | --- | --- | --- | --- | --- | --- | --- | --- |
| VASP | r2scan+rvv10 (spin) | 500 | Cs1Cl1 | 35.569 | 10 | −36.63192 |  | 0.0000 |
| VASP | r2scan+rvv10 | 600 | Cs1Cl1 | 34.076 | 8 | −36.64031 | 0.041 | 0.0000 |
| VASP | r2scan+rvv10 | 600 | Cs1Cl1 | 34.076 | 20 | −36.64027 | 0.075 | 0.0000 |
| VASP | r2scan+rvv10 (spin) | 500 | K1Cl1 | 31.008 | 8 | −18.44474 |  | 0.0000 |
| VASP | r2scan+rvv10 | 600 | K1Cl1 | 30.236 | 8 | −18.45050 | 0.006 | 0.0000 |
| VASP | r2scan+rvv10 | 600 | K1Cl1 | 30.236 | 20 | −18.45070 | 0.048 | 0.0000 |
| VASP | r2scan+rvv10 (spin) | 500 | Rb1Cl1 | 30.487 | 10 | −26.13066 |  | 0.0000 |
| VASP | r2scan+rvv10 | 600 | Rb1Cl1 | 29.433 | 8 | −26.13738 | 0.025 | 0.0000 |
| VASP | r2scan+rvv10 | 600 | Rb1Cl1 | 29.433 | 28 | −26.13756 | 0.069 | 0.0000 |
| VASP | r2scan+rvv10 (spin) | 500 | Tl1Cl1 | 28.254 | 10 | −60.75254 |  | 0.0000 |
| VASP | r2scan+rvv10 | 600 | Tl1Cl1 | 27.256 | 8 | −60.76780 | 0.035 | 0.0000 |
| VASP | r2scan+rvv10 | 600 | Tl1Cl1 | 27.256 | 28 | −60.76050 | 0.161 | 0.0000 |
| VASP | r2scan+rvv10 (spin) | 500 | Cs24Tl8Cl48 | 35.585 | 3 | −1473.75377 |  | 0.1040 |
| VASP | r2scan+rvv10 | 600 | Cs24Tl8Cl48 | 33.835 | 2 | −1474.17824 | 0.015 | 0.0036 |
| VASP | r2scan+rvv10 | 600 | Cs24Tl8Cl48 | 33.835 | 5 | −1474.23600 | 0.048 | 0.0089 |
| VASP | r2scan+rvv10 (spin) | 500 | K8Tl4F20 | 15.714 | 6 | −416.19627 |  | 0.0569 |
| VASP | r2scan+rvv10 | 600 | K8Tl4F20 | 15.334 | 5 | −416.13934 | 0.049 | 0.0068 |
| VASP | r2scan+rvv10 | 600 | K8Tl4F20 | 15.334 | 16 | −416.14066 | 0.013 | 0.0072 |
| VASP | r2scan+rvv10 (spin) | 500 | Rb1Cl1 | 36.084 | 8 | −26.12473 |  | 0.0000 |
| VASP | r2scan+rvv10 | 600 | Rb1Cl1 | 35.163 | 8 | −26.12952 | 0.007 | 0.0000 |
| VASP | r2scan+rvv10 | 600 | Rb1Cl1 | 35.163 | 20 | −26.12961 | 0.046 | 0.0000 |
| VASP | r2scan+rvv10 | 600 | O1H2 | 650.000 | 1 | −15.06425 | −0.002 | 0.0013 |
| VASP | r2scan+rvv10 | 600 | O1H2 | 650.000 | 1 | −15.06426 | −0.002 | 0.0012 |
| VASP | r2scan+rvv10 | 600 | F1H1 | 975.000 | 1 | −9.02222 | 0.001 | 0.0006 |
| VASP | r2scan+rvv10 | 600 | F1H1 | 975.000 | 1 | −9.02222 | 0.001 | 0.0008 |
| VASP | r2scan+rvv10 (spin) | 500 | K2H2F4 | 13.261 | 12 | −54.07195 |  | 0.0309 |
| VASP | r2scan+rvv10 | 600 | K2H2F4 | 12.901 | 6 | −54.07648 | −0.040 | 0.0011 |
| VASP | r2scan+rvv10 | 600 | K2H2F4 | 12.901 | 27 | −54.07661 | −0.019 | 0.0011 |
| VASP | r2scan+rvv10 (spin) | 500 | Tl4H12O12 | 9.844 | 6 | −348.25441 |  | 0.1279 |
| VASP | r2scan+rvv10 | 600 | Tl4H12O12 | 9.766 | 6 | −348.31060 | −0.013 | 0.0096 |
| VASP | r2scan+rvv10 | 600 | Tl4H12O12 | 9.766 | 16 | −348.31297 | −0.118 | 0.0097 |
| VASP | r2scan+rvv10 (spin) | 500 | Cs8Tl4Cl20 | 33.071 | 3 | −590.20829 |  | 0.0332 |
| VASP | r2scan+rvv10 | 600 | Cs8Tl4Cl20 | 31.989 | 3 | −590.30486 | 0.027 | 0.0058 |
| VASP | r2scan+rvv10 | 600 | Cs8Tl4Cl20 | 31.989 | 10 | −590.30925 | 0.069 | 0.0064 |
| VASP | r2scan+rvv10 (spin) | 500 | K1Rb5Cl6 | 35.331 | 8 | −149.03335 |  | 0.0088 |
| VASP | r2scan+rvv10 | 600 | K1Rb5Cl6 | 34.331 | 4 | −149.06590 | 0.011 | 0.0009 |
| VASP | r2scan+rvv10 | 600 | K1Rb5Cl6 | 34.331 | 22 | −149.06649 | 0.047 | 0.0018 |
| VASP | r2scan+rvv10 (spin) | 500 | K5Tl1Cl6 | 31.575 | 8 | −152.89512 |  | 0.0205 |
| VASP | r2scan+rvv10 | 600 | K5Tl1Cl6 | 30.562 | 5 | −152.94110 | 0.045 | 0.0065 |
| VASP | r2scan+rvv10 | 600 | K5Tl1Cl6 | 30.562 | 24 | −152.94004 | 0.064 | 0.0047 |
| VASP | r2scan+rvv10 (spin) | 500 | K1Cs2Tl1F6 | 20.724 | 4 | −157.40246 |  | 0.0082 |
| VASP | r2scan+rvv10 | 600 | K1Cs2Tl1F6 | 20.221 | 3 | −157.37076 | 0.023 | 0.0014 |
| VASP | r2scan+rvv10 | 600 | K1Cs2Tl1F6 | 20.221 | 10 | −157.37086 | 0.014 | 0.0011 |
